# A search for the voltage window for F2-1: Cs8Sr2Mn2HgPb3Br24

Its self-consistent runs, the preliminary ones and those for corrections included. Energies and band edges depend on the cutoff and k-points, and different programs and functionals share no zero
| Program | Functional | Cutoff (eV) | Cell | Å³/atom | k-points | Energy (eV) | Pressure (GPa) | Largest force (eV/Å) |
| --- | --- | --- | --- | --- | --- | --- | --- | --- |
| VASP | r2scan+rvv10 (spin) | 500 | Cs14Hg6Br26 | 41.017 | 2 | −1067.75777 |  | 0.0660 |
| VASP | r2scan+rvv10 | 600 | Cs14Hg6Br26 | 38.597 | 2 | −1068.10421 | 0.024 | 0.0049 |
| VASP | r2scan+rvv10 | 600 | Cs14Hg6Br26 | 38.597 | 6 | −1068.10812 | 0.038 | 0.0046 |
| VASP | r2scan+rvv10 (spin) | 500 | Cs6Hg6Br18 | 38.167 | 4 | −720.22051 |  | 0.0595 |
| VASP | r2scan+rvv10 | 600 | Cs6Hg6Br18 | 36.256 | 3 | −720.37319 | 0.025 | 0.0071 |
| VASP | r2scan+rvv10 | 600 | Cs6Hg6Br18 | 36.256 | 9 | −720.43742 | −0.017 | 0.0171 |
| VASP | r2scan+rvv10 (spin) | 500 | Cs2Mn2Br6 | 33.256 | 6 | −179.16561 |  | 0.0202 |
| VASP | r2scan+rvv10 (spin) | 600 | Cs2Mn2Br6 | 32.061 | 4 | −179.17616 | 0.027 | 0.0009 |
| VASP | r2scan+rvv10 (spin) | 500 | Cs2Mn2Br6 | 32.061 | 6 | −179.26619 |  | 0.0137 |
| VASP | r2scan+rvv10 (spin) | 500 | Cs2Mn2Br6 | 32.061 | 6 | −179.19415 |  | 0.0083 |
| VASP | r2scan+rvv10 (spin) | 500 | Cs4Mn4Br12 | 32.061 | 12 | −358.47068 |  | 0.1271 |
| VASP | r2scan+rvv10 (spin) | 500 | Cs2Mn2Br6 | 32.061 | 12 | −179.19605 |  | 0.0068 |
| VASP | r2scan+rvv10 (spin) | 600 | Cs2Mn2Br6 | 32.061 | 12 | −179.28892 | −0.206 | 0.0090 |
| VASP | r2scan+rvv10 (spin) | 500 | Cs4Pb4Br12 | 38.512 | 5 | −513.87940 |  | 0.0308 |
| VASP | r2scan+rvv10 | 600 | Cs4Pb4Br12 | 36.936 | 4 | −513.97778 | 0.017 | 0.0114 |
| VASP | r2scan+rvv10 | 600 | Cs4Pb4Br12 | 36.936 | 14 | −513.96605 | 0.038 | 0.0125 |
| VASP | r2scan+rvv10 (spin) | 500 | Sr8Cs4Br20 | 34.530 | 5 | −598.33726 |  | 0.0322 |
| VASP | r2scan+rvv10 | 600 | Sr8Cs4Br20 | 33.548 | 3 | −598.40547 | 0.010 | 0.0053 |
| VASP | r2scan+rvv10 | 600 | Sr8Cs4Br20 | 33.548 | 10 | −598.41346 | 0.011 | 0.0057 |
| VASP | r2scan+rvv10 (spin) | 500 | Li1Br1 | 20.878 | 10 | −20.60768 |  | 0.0000 |
| VASP | r2scan+rvv10 | 600 | Li1Br1 | 20.242 | 8 | −20.60864 | 0.021 | 0.0000 |
| VASP | r2scan+rvv10 | 600 | Li1Br1 | 20.242 | 29 | −20.61835 | −0.082 | 0.0000 |
| VASP | r2scan+rvv10 (spin) | 500 | Cs8Pb2Br12 | 43.592 | 4 | −517.57995 |  | 0.0285 |
| VASP | r2scan+rvv10 | 600 | Cs8Pb2Br12 | 41.867 | 2 | −517.64589 | 0.032 | 0.0144 |
| VASP | r2scan+rvv10 | 600 | Cs8Pb2Br12 | 41.867 | 6 | −517.65095 | 0.034 | 0.0139 |
| VASP | r2scan+rvv10 (spin) | 500 | Cs6Mn2Br10 | 40.163 | 4 | −352.78245 |  | 0.0141 |
| VASP | r2scan+rvv10 (spin) | 600 | Cs6Mn2Br10 | 38.404 | 3 | −352.85669 | 0.008 | 0.0009 |
| VASP | r2scan+rvv10 (spin) | 500 | Cs6Mn2Br10 | 38.404 | 4 | −352.84228 |  | 0.0036 |
| VASP | r2scan+rvv10 (spin) | 500 | Cs6Mn2Br10 | 38.404 | 4 | −352.84185 |  | 0.0021 |
| VASP | r2scan+rvv10 (spin) | 500 | Cs12Mn4Br20 | 38.404 | 3 | −705.68331 |  | 0.0018 |
| VASP | r2scan+rvv10 (spin) | 600 | Cs6Mn2Br10 | 38.404 | 8 | −352.86246 | 0.000 | 0.0008 |
| VASP | r2scan+rvv10 (spin) | 500 | Cs2Pb4Br10 | 35.542 | 5 | −426.89856 |  | 0.0271 |
| VASP | r2scan+rvv10 | 600 | Cs2Pb4Br10 | 33.509 | 3 | −427.00223 | 0.027 | 0.0020 |
| VASP | r2scan+rvv10 | 600 | Cs2Pb4Br10 | 33.509 | 9 | −427.00117 | 0.036 | 0.0039 |
| VASP | r2scan+rvv10 (spin) | 500 | Cs2Li2Br4 | 33.317 | 6 | −128.07727 |  | 0.0716 |
| VASP | r2scan+rvv10 | 600 | Cs2Li2Br4 | 32.371 | 6 | −128.09944 | −0.004 | 0.0173 |
| VASP | r2scan+rvv10 | 600 | Cs2Li2Br4 | 32.371 | 16 | −128.10138 | −0.006 | 0.0166 |
